# Local structure and the atoms' vibrations: CeV3SbF20, polymorph S11

The nominal charges in CeV3SbF20 are Ce +3, V +4, Sb +5 and F -1.

Local structure and the atoms' vibrations of polymorph S11: near contacts, from the learned potential's harmonic phonons
| Pair | Contacts in the primitive cell | Mean length (Å) | Static variance (Å²) | Thermal σ² at 20 K (Å²) | At 300 K | Range of lengths (Å) | Range of σ² at 300 K |
| --- | --- | --- | --- | --- | --- | --- | --- |
| V–F | 36 | 1.855 | 0.0113 | 0.0023 | 0.0030 | 1.681 to 2.057 | 0.0016 to 0.0060 |
| Sb–F | 12 | 1.887 | 0.0019 | 0.0017 | 0.0019 | 1.838 to 1.948 | 0.0015 to 0.0024 |
| Ce–F | 16 | 2.405 | 0.0073 | 0.0033 | 0.0074 | 2.318 to 2.603 | 0.0051 to 0.0151 |

The atoms' vibrations in S11, where β is the reduced partition function ratio for a nominal isotope one unit heavier than the element's mean mass
| Element | Kinetic energy at 300 K (meV) | Mean force constant (N/m) | 1000 ln β per mass unit at 300 K | At 600 K |
| --- | --- | --- | --- | --- |
| F | 48.48 | 164 | 18.76 | 5.10 |
| V | 51.36 | 581 | 9.37 | 2.58 |
| Sb | 46.60 | 861 | 2.46 | 0.68 |
| Ce | 40.72 | 222 | 0.53 | 0.14 |

Limits and warnings
The motion is harmonic, so the peaks are symmetric. These values have no error bar of their own.
For these phonons DFT's structure of S11 was relaxed afresh in the learned potential, which changed it by 1.9% in volume and up to 0.50 Å in an atom's place. The phonons are those of the result, which can differ from the search's structure too.
The potential has no spins, so magnetic order, its heat capacity and its coupling to the lattice are left out.
In S11 48% of the rms force at 600 K isn't harmonic, so its values at that temperature and above are rough.
No separate long-range electric term is added to the phonons, so the splitting of longitudinal from transverse optical modes is missing at Γ and rough near it.

Wall time and hardware
The phonons, the pair distributions and the neutron spectra together, in the learned potential, for S11 (50 atoms in the cell): 107 s on one H100 and 20 CPU cores, both shared with up to five other calculations.


Relaxed in the learned potential, S11 has the same structure as S8, with no atom over 0.01 Å from its counterpart. So these values
  are that one structure's, and can't tell those polymorphs apart.